# Thermal conductivity of the lattice: In2Ni3Si3, polymorph S4

The DFT runs are in VASP (r²SCAN+rVV10).

The nominal charges in In2Ni3Si3 are In +3, Ni +2 and Si -4.

Thermal conductivity of the lattice of polymorph S4, from three-phonon and isotope scattering in the learned potential (phono3py, relaxation times, with the terms between branches)
| T (K) | Mean over directions (W/(m K)) | Share from coherence between branches |
| --- | --- | --- |
| 100 | 0.762 | 46% |
| 200 | 0.702 | 63% |
| 300 | 0.651 | 72% |
| 600 | 0.569 | 83% |
| 900 | 0.525 | 88% |

At 300 K, in W/(m K)
| Mean | Error bar | Along a | Along b | Along c | Mean with 30 nm grains |
| --- | --- | --- | --- | --- | --- |
| 0.65 | ±0.03 | 0.764 | 0.744 | 0.445 | 0.645 |

Sources of the error bar of S4, added in quadrature
| Source | Arithmetic | Change (W/(m K)) |
| --- | --- | --- |
| Mesh, carried on to an endless one | (0.651 − 0.639)/(∛(84/24) − 1) | 0.023 |
| Range of the constants | 0.641 − 0.639 | 0.002 |
| The potential against DFT, in the particle part | 0.184 × (0.97²/1.00^3.5 − 1) | −0.011 |
| The potential against DFT, in the coherence | 0.467 × (1/√1.00 − 1) | 0.000 |

Diffusivity κ/C and effusivity √(κC) of S4, from the mean conductivity and the harmonic heat capacity
| T (K) | κ (W/(m K)) | C (MJ/(m³ K)) | Diffusivity (mm²/s) | Effusivity (W √s/(m² K)) |
| --- | --- | --- | --- | --- |
| 100 | 0.762 | 1.47 | 0.517 | 1060 |
| 300 | 0.651 | 2.46 | 0.264 | 1270 |
| 600 | 0.569 | 2.64 | 0.215 | 1230 |

The modes of S4 at 300 K, with medians weighted by the heat carried as particles
| Median frequency (THz) | Speed (km/s) | Lifetime (ps) | Mean free path (nm) |
| --- | --- | --- | --- |
| 4.5 | 1.01 | 0.71 | 0.70 |

Anharmonicity of S4
| T (K) | Width ÷ frequency, capped at 100%, mean by heat capacity | Heat capacity in overdamped modes | Anharmonic share of the rms force |
| --- | --- | --- | --- |
| 100 | 4.1% | 0.0% | 17% |
| 300 | 9.6% | 0.2% | 30% |
| 600 | 17.8% | 2.1% | 40% |

The potential's forces over r²SCAN+rVV10's, in a shaken cell of S4
| Part | Ratio | Rms miss |
| --- | --- | --- |
| Harmonic | 1.00 | 3% |
| Anharmonic | 0.97 | 9% |

Limits and warnings
The bar is the mean's alone, and covers the mesh and the range of the third-order constants, and the potential's difference from DFT. It doesn't cover the harmonic supercell's size, four-phonon scattering, the shift of frequencies with temperature or defects, which may matter more.
In S4 the modes' widths at 300 K average 10% of their frequencies, counting none as over 100%, and modes wider than their frequency hold 0.2% of the heat capacity. The theory takes the widths to be small, so the value is far rougher than its bar.
This is the lattice's part alone. If it is a metal, as in the DFT that relaxed it, the electrons carry heat too and scatter the phonons, and both are left out.
For these phonons DFT's structure of S4 was relaxed afresh in the learned potential, which changed it by 0.2% in volume and up to 0.53 Å in an atom's place. The phonons are those of the result, which can differ from the search's structure too.
With the force constants interpolated between the supercell's own wave vectors, S4 has imaginary modes down to 0.20i THz, which are left out of any sum that meets them. At q = (1/2, 0, −1/4) in the conventional cell's reciprocal axes, interpolation gives 0.20i THz, and a supercell that holds that wave vector gives 0.19i THz. So the potential has a weak instability there, and values that hang on the lowest modes are unsure.
In S4 40% of the rms force at 600 K isn't harmonic, so its values at that temperature and above are rough.
For In in S4 48% of the rms force isn't harmonic at 300 K, so that element's motion is rough from there.
No separate long-range electric term is added to the phonons, so the splitting of longitudinal from transverse optical modes is missing at Γ and rough near it.
The values are for a perfect crystal, and assume that the phase survives at each temperature.

Wall time and hardware
The test of anharmonicity, the third-order constants and phono3py's three runs, in the learned potential, for S4 (64 atoms in the cell): 3,586 s on one H100 and 20 CPU cores, both shared with up to five other calculations.
Three self-consistent points with forces in r²SCAN+rVV10 (VASP, without symmetry), for S4 (64 atoms in the cell): 143 min on 60 CPU cores.




Further known sources of error: the mesh of k-points or wave vectors.